# A pull to the peak of the stress for F2-1: Ge2Bi3Sb3F32

Its self-consistent runs. A gap that is reported also takes in k-points off these meshes
| Program | Functional | Cutoff (eV) | Cell | Å³/atom | k-points | Energy (eV) | Band edges on its mesh (eV) | Pressure (GPa) | Largest force (eV/Å) |
| --- | --- | --- | --- | --- | --- | --- | --- | --- | --- |
| Our DFT code | r2scan+rvv10 | 500 | Bi3Ge2Sb3F32 | 14.798 | 19 | −91227.74685 | 0.9476 6.3265 | −0.249 | 0.0023 |
| Our DFT code | r2scan+rvv10 | 500 | Bi3Ge2Sb3F32 | 14.946 | 19 | −91227.72961 | 0.8232 6.2066 | −0.547 | 0.0022 |
| Our DFT code | r2scan+rvv10 | 500 | Bi3Ge2Sb3F32 | 14.946 | 19 | −91227.73437 | 0.8191 6.2056 | −0.506 | 0.0018 |
| Our DFT code | r2scan+rvv10 | 500 | Bi3Ge2Sb3F32 | 14.797 | 19 | −91227.74395 | 0.9471 6.3233 | −0.267 | 0.0015 |
| Our DFT code | r2scan+rvv10 | 500 | Bi3Ge2Sb3F32 | 14.797 | 19 | −91227.74412 | 0.9508 6.3347 | −0.211 | 0.0018 |
| Our DFT code | r2scan+rvv10 | 500 | Bi3Ge2Sb3F32 | 14.797 | 19 | −91227.74704 | 0.9452 6.3272 | −0.316 | 0.0016 |
| Our DFT code | r2scan+rvv10 | 500 | Bi3Ge2Sb3F32 | 14.600 | 19 | −91227.77103 | 1.1237 6.4687 | −0.225 | 0.0016 |
| Our DFT code | r2scan+rvv10 | 500 | Bi3Ge2Sb3F32 | 14.349 | 19 | −91227.77020 | 1.3651 6.6682 | 0.055 | 0.0028 |
| Our DFT code | r2scan+rvv10 | 500 | Bi3Ge2Sb3F32 | 14.439 | 19 | −91227.77597 | 1.2750 6.6039 | 0.063 | 0.0021 |
| Our DFT code | r2scan+rvv10 | 500 | Bi3Ge2Sb3F32 | 14.462 | 19 | −91227.77766 | 1.2540 6.5811 | −0.034 | 0.0014 |
| Our DFT code | r2scan+rvv10 | 500 | Bi3Ge2Sb3F32 | 14.440 | 19 | −91227.77782 | 1.2746 6.5987 | 0.000 | 0.0008 |
| Our DFT code | r2scan+rvv10 | 500 | Bi3Ge2Sb3F32 | 13.292 | 19 | −91226.88328 | 2.3794 7.4548 | 3.030 | 0.0022 |
| Our DFT code | r2scan+rvv10 | 500 | Bi3Ge2Sb3F32 | 13.845 | 19 | −91227.50215 | 1.7868 7.0235 | 0.713 | 0.0014 |
| Our DFT code | r2scan+rvv10 | 500 | Bi3Ge2Sb3F32 | 14.101 | 19 | −91227.66627 | 1.5211 6.8322 | −0.083 | 0.0010 |
| Our DFT code | r2scan+rvv10 | 500 | Bi3Ge2Sb3F32 | 14.178 | 19 | −91227.67524 | 1.4405 6.7730 | −0.264 | 0.0017 |
| Our DFT code | r2scan+rvv10 | 500 | Bi3Ge2Sb3F32 | 14.184 | 19 | −91227.67541 | 1.4342 6.7681 | −0.278 | 0.0022 |
| Our DFT code | r2scan+rvv10 | 500 | Bi3Ge2Sb3F32 | 14.189 | 19 | −91227.67544 | 1.4298 6.7638 | −0.291 | 0.0016 |
| Our DFT code | r2scan+rvv10 | 500 | Bi3Ge2Sb3F32 | 13.648 | 19 | −91226.21021 | 1.9262 7.0961 | 2.318 | 0.0007 |
| Our DFT code | r2scan+rvv10 | 500 | Bi3Ge2Sb3F32 | 14.129 | 19 | −91226.96648 | 1.4321 6.7002 | 0.422 | 0.0017 |
| Our DFT code | r2scan+rvv10 | 500 | Bi3Ge2Sb3F32 | 14.377 | 19 | −91227.36796 | 1.2057 6.5330 | −0.607 | 0.0010 |
| Our DFT code | r2scan+rvv10 | 500 | Bi3Ge2Sb3F32 | 14.475 | 19 | −91227.47188 | 1.1149 6.4815 | −1.020 | 0.0007 |
| Our DFT code | r2scan+rvv10 | 500 | Bi3Ge2Sb3F32 | 14.420 | 19 | −91227.47740 | 1.1628 6.5409 | −0.918 | 0.0019 |
| Our DFT code | r2scan+rvv10 | 500 | Bi3Ge2Sb3F32 | 14.335 | 19 | −91227.48040 | 1.2379 6.6246 | −0.761 | 0.0012 |
| Our DFT code | r2scan+rvv10 | 500 | Bi3Ge2Sb3F32 | 14.293 | 19 | −91227.48140 | 1.2753 6.6617 | −0.685 | 0.0022 |
| Our DFT code | r2scan+rvv10 | 500 | Bi3Ge2Sb3F32 | 14.281 | 19 | −91227.48187 | 1.2866 6.6709 | −0.660 | 0.0017 |
| Our DFT code | r2scan+rvv10 | 500 | Bi3Ge2Sb3F32 | 14.340 | 19 | −91227.15379 | 1.2535 6.6015 | −0.611 | 0.0015 |
| Our DFT code | r2scan+rvv10 | 500 | Bi3Ge2Sb3F32 | 14.481 | 19 | −91227.17630 | 1.1149 6.4994 | −0.796 | 0.0018 |
| Our DFT code | r2scan+rvv10 | 500 | Bi3Ge2Sb3F32 | 14.505 | 19 | −91227.17848 | 1.0885 6.4931 | −0.789 | 0.0012 |
| Our DFT code | r2scan+rvv10 | 500 | Bi3Ge2Sb3F32 | 14.503 | 19 | −91227.17836 | 1.0888 6.4974 | −0.777 | 0.0019 |
| Our DFT code | r2scan+rvv10 | 500 | Bi3Ge2Sb3F32 | 14.690 | 19 | −91226.87038 | 0.9241 6.4002 | −0.708 | 0.0017 |
| Our DFT code | r2scan+rvv10 | 500 | Bi3Ge2Sb3F32 | 14.755 | 19 | −91226.87587 | 0.8675 6.3629 | −0.725 | 0.0007 |
| Our DFT code | r2scan+rvv10 | 500 | Bi3Ge2Sb3F32 | 14.833 | 19 | −91226.87781 | 0.8037 6.3121 | −0.737 | 0.0014 |
| Our DFT code | r2scan+rvv10 | 500 | Bi3Ge2Sb3F32 | 15.103 | 19 | −91226.87798 | 0.6057 6.1396 | −0.754 | 0.0015 |
| Our DFT code | r2scan+rvv10 | 500 | Bi3Ge2Sb3F32 | 15.020 | 19 | −91226.87995 | 0.6639 6.1928 | −0.736 | 0.0015 |
| Our DFT code | r2scan+rvv10 | 500 | Bi3Ge2Sb3F32 | 15.013 | 19 | −91226.88024 | 0.6698 6.1983 | −0.725 | 0.0012 |
| Our DFT code | r2scan+rvv10 | 500 | Bi3Ge2Sb3F32 | 14.396 | 19 | −91227.32811 | 1.1823 6.5663 | −0.726 | 0.0015 |
| Our DFT code | r2scan+rvv10 | 500 | Bi3Ge2Sb3F32 | 14.404 | 19 | −91227.32948 | 1.1761 6.5569 | −0.762 | 0.0010 |
| Our DFT code | r2scan+rvv10 | 500 | Bi3Ge2Sb3F32 | 14.408 | 19 | −91227.32991 | 1.1717 6.5496 | −0.798 | 0.0007 |
| Our DFT code | r2scan+rvv10 | 500 | Bi3Ge2Sb3F32 | 14.405 | 19 | −91227.33006 | 1.1745 6.5498 | −0.830 | 0.0018 |
| Our DFT code | r2scan+rvv10 | 500 | Bi3Ge2Sb3F32 | 14.392 | 19 | −91227.33019 | 1.1858 6.5590 | −0.841 | 0.0024 |
| Our DFT code | r2scan+rvv10 | 500 | Bi3Ge2Sb3F32 | 14.762 | 19 | −91227.02516 | 0.8671 6.3436 | −0.795 | 0.0022 |
| Our DFT code | r2scan+rvv10 | 500 | Bi3Ge2Sb3F32 | 14.737 | 19 | −91227.02581 | 0.8854 6.3674 | −0.760 | 0.0004 |
| Our DFT code | r2scan+rvv10 | 500 | Bi3Ge2Sb3F32 | 14.721 | 19 | −91227.02605 | 0.8979 6.3783 | −0.751 | 0.0020 |
| Our DFT code | r2scan+rvv10 | 500 | Bi3Ge2Sb3F32 | 14.338 | 19 | −91227.41019 | 1.2291 6.6140 | −0.785 | 0.0016 |
| Our DFT code | r2scan+rvv10 | 500 | Bi3Ge2Sb3F32 | 14.327 | 19 | −91227.41038 | 1.2382 6.6225 | −0.770 | 0.0014 |
| Our DFT code | r2scan+rvv10 | 500 | Bi3Ge2Sb3F32 | 14.449 | 19 | −91227.25372 | 1.1393 6.5251 | −0.765 | 0.0014 |
| Our DFT code | r2scan+rvv10 | 500 | Bi3Ge2Sb3F32 | 14.470 | 19 | −91227.25394 | 1.1191 6.5146 | −0.783 | 0.0015 |
| Our DFT code | r2scan+rvv10 | 500 | Bi3Ge2Sb3F32 | 14.454 | 19 | −91227.25427 | 1.1335 6.5246 | −0.766 | 0.0010 |
